# A search under pressure: Mg2SbP3O12

DFT here is VASP in r²SCAN+rVV10.

S1 at 5 GPa, as DFT relaxed it:
P-1; a 7.649, b 7.758, c 8.149, α 113.6, β 90.4, γ 119.1
Mg 2i 0.663 0.321 0.340
Mg 1a 0.000 0.000 0.000
Mg 1f 0.500 0.000 0.500
Sb 2i 0.834 0.668 0.171
P 2i 0.932 0.161 0.420
P 2i 0.394 0.503 0.255
P 2i 0.278 0.839 0.087
O 2i 0.141 0.325 0.583
O 2i 0.976 0.995 0.257
O 2i 0.200 0.344 0.078
O 2i 0.353 0.662 0.404
O 2i 0.909 0.299 0.350
O 2i 0.431 0.361 0.310
O 2i 0.769 0.024 0.489
O 2i 0.569 0.638 0.179
O 2i 0.471 0.985 0.242
O 2i 0.301 0.659 0.921
O 2i 0.230 0.960 0.012
O 2i 0.097 0.691 0.151
Mg has 6 O at 1.93–2.20 Å; Sb has 6 O at 1.94–2.00 Å; P has 4 O at 1.48–1.61 Å.

VASP's OSZICAR for S1 at 5 GPa, and the stress from its OUTCAR, to which the script adds a correction for the finite basis (the Pulay stress):
       N       E                     dE             d eps       ncg     rms          rms(c)
DAV:   1    -0.346627646274E+03   -0.34663E+03   -0.66006E+00 13960   0.158E+01    0.364E+00
DAV:   2    -0.346516655957E+03    0.11099E+00   -0.10928E+00 14688   0.778E+00    0.256E+00
DAV:   3    -0.346503298851E+03    0.13357E-01   -0.26787E-01 15008   0.302E+00    0.140E+00
DAV:   4    -0.346502744884E+03    0.55397E-03   -0.48280E-02 14840   0.191E+00    0.870E-01
DAV:   5    -0.346501587113E+03    0.11578E-02   -0.99716E-03 14584   0.670E-01    0.229E-01
DAV:   6    -0.346501453142E+03    0.13397E-03   -0.12819E-03 14872   0.297E-01    0.118E-01
DAV:   7    -0.346501464396E+03   -0.11255E-04   -0.29036E-04 14712   0.927E-02    0.764E-02
DAV:   8    -0.346501454231E+03    0.10165E-04   -0.82808E-06  7168   0.603E-02
   1 F= -.34650145E+03 E0= -.34650145E+03  d E =-.666144E-32
  in kB      46.97146    47.03575    46.98940     0.00306    -0.00834    -0.02064
  external pressure =       47.00 kB  Pullay stress =        0.00 kB

S6 at 5 GPa, as DFT relaxed it:
C2/c; a 13.461, b 7.655, c 8.125, α 90.0, β 117.3, γ 90.0
Mg 8f 0.577 0.747 0.169
Sb 4c 0.750 0.250 0.500
P 4e 0.000 0.896 0.250
P 8f 0.661 0.894 0.585
O 8f 0.915 0.770 0.090
O 8f 0.568 0.491 0.178
O 8f 0.751 0.720 0.246
O 8f 0.909 0.272 0.072
O 8f 0.737 0.999 0.522
O 8f 0.598 0.002 0.656
Mg has 6 O at 1.95–2.15 Å; Sb has 6 O at 1.94–2.00 Å; P has 4 O at 1.48–1.60 Å.

VASP's OSZICAR for S6 at 5 GPa, and the stress from its OUTCAR, to which the script adds a correction for the finite basis (the Pulay stress):
       N       E                     dE             d eps       ncg     rms          rms(c)
DAV:   1    -0.346518068340E+03   -0.34652E+03   -0.60073E+00  8568   0.163E+01    0.321E+00
DAV:   2    -0.346490566526E+03    0.27502E-01   -0.13058E+00  9552   0.879E+00    0.270E+00
DAV:   3    -0.346469554856E+03    0.21012E-01   -0.30527E-01  9824   0.329E+00    0.146E+00
DAV:   4    -0.346468453755E+03    0.11011E-02   -0.58103E-02  9616   0.203E+00    0.112E+00
DAV:   5    -0.346466775797E+03    0.16780E-02   -0.10498E-02  8480   0.563E-01    0.306E-01
DAV:   6    -0.346466696444E+03    0.79353E-04   -0.17463E-03  9832   0.401E-01    0.120E-01
DAV:   7    -0.346466707876E+03   -0.11432E-04   -0.30025E-04  9552   0.101E-01    0.880E-02
DAV:   8    -0.346466698771E+03    0.91048E-05   -0.12221E-05  4936   0.609E-02
   1 F= -.34646670E+03 E0= -.34646670E+03  d E =-.803043E-17
  in kB      47.34715    47.61098    47.83725     0.00000     0.00000     0.04722
  external pressure =       47.60 kB  Pullay stress =        0.00 kB

S295 at 5 GPa, as DFT relaxed it:
P-1; a 7.444, b 7.453, c 7.506, α 93.3, β 113.4, γ 103.2
Mg 2i 0.985 0.523 0.197
Mg 2i 0.619 0.855 0.529
Sb 2i 0.705 0.810 0.155
P 2i 0.593 0.542 0.758
P 2i 0.268 0.860 0.095
P 2i 0.054 0.797 0.577
O 2i 0.264 0.510 0.313
O 2i 0.875 0.366 0.350
O 2i 0.423 0.822 0.016
O 2i 0.800 0.970 0.997
O 2i 0.085 0.692 0.021
O 2i 0.691 0.583 0.996
O 2i 0.589 0.643 0.304
O 2i 0.969 0.764 0.340
O 2i 0.906 0.852 0.640
O 2i 0.517 0.704 0.688
O 2i 0.751 0.024 0.352
O 2i 0.365 0.910 0.317
Mg has 6 O at 1.93–2.27 Å; Sb has 6 O at 1.94–2.03 Å; P has 4 O at 1.48–1.62 Å.

VASP's OSZICAR for S295 at 5 GPa, and the stress from its OUTCAR, to which the script adds a correction for the finite basis (the Pulay stress):
       N       E                     dE             d eps       ncg     rms          rms(c)
DAV:   1    -0.345567233045E+03   -0.34557E+03   -0.63983E+00 13824   0.159E+01    0.351E+00
DAV:   2    -0.345463955723E+03    0.10328E+00   -0.11798E+00 14632   0.809E+00    0.260E+00
DAV:   3    -0.345449679079E+03    0.14277E-01   -0.26492E-01 15120   0.308E+00    0.150E+00
DAV:   4    -0.345450393672E+03   -0.71459E-03   -0.45756E-02 14984   0.180E+00    0.944E-01
DAV:   5    -0.345448952088E+03    0.14416E-02   -0.10112E-02 14680   0.696E-01    0.255E-01
DAV:   6    -0.345448856190E+03    0.95898E-04   -0.14302E-03 14824   0.317E-01    0.121E-01
DAV:   7    -0.345448869785E+03   -0.13595E-04   -0.31824E-04 14752   0.101E-01    0.738E-02
DAV:   8    -0.345448856274E+03    0.13511E-04   -0.10419E-05  7328   0.663E-02    0.588E-02
DAV:   9    -0.345448849977E+03    0.62966E-05   -0.34550E-05  8176   0.803E-02
   1 F= -.34544885E+03 E0= -.34544885E+03  d E =-.275395E-28
  in kB      48.14525    47.89223    48.27079     0.52635     0.29331     0.26606
  external pressure =       48.10 kB  Pullay stress =        0.00 kB

SbPO5 at 5 GPa, as DFT relaxed it:
C2/c; a 7.284, b 6.951, c 7.143, α 90.0, β 119.6, γ 90.0
Sb 4a 0.000 0.000 0.500
P 4e 0.500 0.103 0.250
O 4e 0.500 0.593 0.250
O 8f 0.021 0.726 0.437
O 8f 0.310 0.970 0.166
Sb has 6 O at 1.90–1.98 Å; P has 4 O at 1.52–1.53 Å.

VASP's OSZICAR for SbPO5 at 5 GPa, and the stress from its OUTCAR, to which the script adds a correction for the finite basis (the Pulay stress):
       N       E                     dE             d eps       ncg     rms          rms(c)
DAV:   1    -0.153592558857E+03   -0.15359E+03   -0.26660E+00 13172   0.241E+01    0.246E+00
DAV:   2    -0.153575897649E+03    0.16661E-01   -0.31626E-01 13564   0.772E+00    0.162E+00
DAV:   3    -0.153575671170E+03    0.22648E-03   -0.74646E-02 13932   0.418E+00    0.833E-01
DAV:   4    -0.153574570638E+03    0.11005E-02   -0.11757E-02 13364   0.170E+00    0.558E-01
DAV:   5    -0.153574795512E+03   -0.22487E-03   -0.14821E-03 13836   0.957E-01    0.149E-01
DAV:   6    -0.153574674833E+03    0.12068E-03   -0.23862E-04 12556   0.335E-01    0.117E-01
DAV:   7    -0.153574672066E+03    0.27670E-05   -0.40498E-05 10092   0.399E-02
   1 F= -.15357467E+03 E0= -.15357467E+03  d E =-.203601E-37
  in kB      47.31173    47.34538    47.25732     0.00000    -0.00000     0.05024
  external pressure =       47.30 kB  Pullay stress =        0.00 kB

Mg2P2O7 at 5 GPa, as DFT relaxed it:
C2/c; a 7.196, b 6.299, c 9.596, α 90.0, β 94.0, γ 90.0
Mg 8f 0.592 0.357 0.405
P 8f 0.350 0.878 0.137
O 8f 0.435 0.321 0.579
O 8f 0.827 0.163 0.790
O 8f 0.323 0.937 0.537
O 4e 0.500 0.031 0.750
Mg has 6 O at 2.00–2.13 Å; P has 4 O at 1.52–1.58 Å.

VASP's OSZICAR for Mg2P2O7 at 5 GPa, and the stress from its OUTCAR, to which the script adds a correction for the finite basis (the Pulay stress):
       N       E                     dE             d eps       ncg     rms          rms(c)
DAV:   1    -0.194267472540E+03   -0.19427E+03   -0.41976E+00  5792   0.190E+01    0.245E+00
DAV:   2    -0.194254513746E+03    0.12959E-01   -0.18278E-01  6088   0.482E+00    0.172E+00
DAV:   3    -0.194254452341E+03    0.61405E-04   -0.61901E-02  6576   0.180E+00    0.646E-01
DAV:   4    -0.194252629497E+03    0.18228E-02   -0.81827E-03  6576   0.128E+00    0.230E-01
DAV:   5    -0.194252759871E+03   -0.13037E-03   -0.21419E-03  5728   0.241E-01    0.721E-02
DAV:   6    -0.194252704227E+03    0.55643E-04   -0.59272E-04  6568   0.332E-01    0.462E-02
DAV:   7    -0.194252693988E+03    0.10240E-04   -0.17541E-04  6448   0.122E-01    0.287E-02
DAV:   8    -0.194252685831E+03    0.81564E-05   -0.41818E-05  5968   0.572E-02    0.568E-03
DAV:   9    -0.194252684936E+03    0.89503E-06   -0.93292E-06  3336   0.163E-02
   1 F= -.19425268E+03 E0= -.19425268E+03  d E =-.229584E-22
  in kB      47.58742    47.43241    47.41618     0.00000    -0.00000     0.06189
  external pressure =       47.48 kB  Pullay stress =        0.00 kB
